# The study of a defect for F1-1: K3Na7Li8Si6O3F36

Its self-consistent runs, the preliminary ones and those for corrections included. Energies and band edges depend on the cutoff and k-points, and different programs and functionals share no zero. A gap that is reported also takes in k-points off these meshes
| Program | Functional | Cutoff (eV) | Cell | Å³/atom | k-points | Energy (eV) | Band edges on its mesh (eV) | Pressure (GPa) | Largest force (eV/Å) |
| --- | --- | --- | --- | --- | --- | --- | --- | --- | --- |
| Our DFT code | r2scan+rvv10 | 500 | K3Na7Li8Si6O3F36 | 11.709 | 10 | −51448.61028 | 1.7211 8.2740 | −0.027 | 0.0622 |
| Our DFT code | r2scan+rvv10 | 500 | K3Na7Li8Si6O3F36 | 11.719 | 10 | −51448.62188 | 1.7212 8.2673 | −0.002 | 0.0097 |
| Our DFT code | r2scan+rvv10 | 500 | K3Na7Li8Si6O3F36 | 11.719 | 31 | −51448.62173 | 1.7214 8.2673 | −0.001 | 0.0097 |
| Our DFT code | r2scan (the frozen core as stored) | 500 | K3Na7Li8Si6O3F36 | 11.719 | 10 | −51470.56741 | 1.7282 8.3913 | 0.725 | 0.0565 |
| Our DFT code | r2scan (the frozen core as stored) | 500 | K3Na7Li8Si6O3F36 | 11.719 | 31 | −51470.56726 | 1.7284 8.3913 | 0.725 | 0.0565 |
| Our DFT code | r2scan (the frozen core as stored) | 500 | K3Na7Li8Si6O3F36 | 11.719 | 31 | −51470.56726 | 1.7284 8.3913 |  |  |
| Our DFT code | hse06 (the frozen core as stored) | 500 | K3Na7Li8Si6O3F36 | 11.719 | 6 | −51356.49626 | 0.7674 8.6519 |  |  |
| Our DFT code | r2scan (the frozen core as stored) | 500 | K3Na7Li8Si6O3F36 | 11.719 | 19 | −51470.56727 | 1.7283 8.3913 | 0.725 | 0.0565 |
| VASP | r2scan | 420 | K3Na7Li8Si6O3F36 | 11.719 | 19 | −446.36650 |  | −4.023 | 0.1161 |
| VASP | r2scan+rvv10 | 420 | K3Na7Li8Si6O3F36 | 11.719 | 19 | −433.40817 |  | −4.842 | 0.1229 |
| Our DFT code | r2scan | 500 | K3Na7Li8Si6O3F36 | 11.719 | 10 | −51470.60926 | 1.7310 8.3949 | 0.804 | 0.0370 |
| Our DFT code | r2scan | 500 | K3Na7Li8Si6O3F36 | 11.719 | 31 | −51470.60911 | 1.7312 8.3949 | 0.805 | 0.0370 |
| Our DFT code | r2scan | 500 | K3Na7Li8Si6O3F36 | 11.719 | 10 | −51470.60926 | 1.7310 8.3949 |  |  |
| VASP | r2scan+rvv10 | 420 | K1 | 76.265 | 35 | −5.71510 |  | −0.081 | 0.0000 |
| VASP | r2scan+rvv10 | 420 | Li1 | 21.007 | 104 | −2.31585 |  | 0.018 | 0.0000 |
| VASP | r2scan+rvv10 | 420 | Na1 | 37.656 | 56 | −3.27982 |  | −0.263 | 0.0000 |
| VASP | r2scan+rvv10 (spin) | 420 | O2 | 764.940 | 1 | −11.34130 |  | −0.025 | 1.5171 |
| VASP | r2scan+rvv10 | 420 | Si2 | 20.168 | 22 | −17.40455 |  | −0.678 | 0.0000 |
| Our DFT code | r2scan+rvv10 (spin) | 500 | Li1F1 | 8.176 | 29 | −1017.90117 | 0.3582 10.3410 | −3.029 | 0.0000 |
| Our DFT code | r2scan+rvv10 | 500 | Li1F1 | 7.834 | 20 | −1017.90763 | 0.7061 11.0966 | 0.110 | 0.0000 |
| Our DFT code | r2scan+rvv10 | 500 | Li1F1 | 7.834 | 84 | −1017.90765 | 0.7061 11.0966 | 0.112 | 0.0000 |
| Our DFT code | r2scan+rvv10 (spin) | 500 | Na1F1 | 12.387 | 20 | −2300.60061 | 0.4077 7.4855 | −1.919 | 0.0000 |
| Our DFT code | r2scan+rvv10 | 500 | Na1F1 | 11.950 | 16 | −2300.60614 | 0.6761 7.9610 | −0.046 | 0.0000 |
| Our DFT code | r2scan+rvv10 | 500 | Na1F1 | 11.950 | 72 | −2300.60615 | 0.6761 7.9610 | −0.046 | 0.0000 |
| Our DFT code | r2scan+rvv10 (spin) | 500 | Si3O6 | 12.652 | 19 | −5337.09264 | 2.0017 8.5000 | −0.926 | 0.0252 |
| Our DFT code | r2scan+rvv10 | 500 | Si3O6 | 12.435 | 13 | −5337.10294 | 2.1480 8.7228 | −0.182 | 0.0295 |
| Our DFT code | r2scan+rvv10 | 500 | Si3O6 | 12.435 | 55 | −5337.10296 | 2.1682 8.7228 | −0.182 | 0.0295 |
| Our DFT code | r2scan+rvv10 (spin) | 500 | K4Si2F12 | 13.793 | 8 | −17183.94758 | 0.8906 9.4055 | −1.044 | 0.0754 |
| Our DFT code | r2scan+rvv10 | 500 | K4Si2F12 | 13.269 | 8 | −17183.97705 | 1.2192 9.9707 | 0.044 | 0.0256 |
| Our DFT code | r2scan+rvv10 | 500 | K4Si2F12 | 13.269 | 24 | −17183.97695 | 1.2192 9.9707 | 0.044 | 0.0255 |

Its other runs
| Program | Run | Functional | Cutoff or basis | Atoms | k-mesh | Charge | Energy (eV) | Levels round the gap (eV) |
| --- | --- | --- | --- | --- | --- | --- | --- | --- |
| VASP | supercell | pbesol | 420 eV | 126 | one point |  | −678.49127 | −0.776 −0.721 5.565 5.955 |
| VASP | supercell | pbesol | 420 eV | 125 | one point | +1 | −674.22572 | −0.768 −0.738 4.976 5.734 |
| VASP | supercell | pbesol | 420 eV | 125 | one point | +1 | −674.18747 | −0.730 −0.636 5.284 5.835 |
| VASP | supercell | pbesol | 420 eV | 125 | one point | +1 | −674.64413 | −0.769 −0.569 5.297 5.801 |
| VASP | supercell | pbesol | 420 eV | 125 | one point | -1 | −666.59341 | −0.189 2.978 5.509 5.891 |
| VASP | supercell | pbesol | 420 eV | 125 | one point | -1 | −666.59281 | −0.209 2.947 5.509 5.893 |
| VASP | supercell | pbesol | 420 eV | 125 | one point | -1 | −666.57268 | −0.243 2.817 5.475 5.856 |
| VASP | supercell | pbesol | 420 eV | 125 | one point |  | −670.41531 | −0.697 3.318 5.556 5.935; −0.789 −0.685 4.902 5.619 |
| VASP | supercell | pbesol | 420 eV | 125 | one point |  | −670.21026 | −0.785 2.856 5.559 5.928; −0.872 −0.779 4.459 5.604 |
| VASP | supercell | pbesol | 420 eV | 125 | one point |  | −670.41948 | −0.706 3.304 5.556 5.935; −0.803 −0.694 4.897 5.619 |
| VASP | supercell | r2scan+rvv10 | 420 eV | 126 | one point |  | −866.88174 | −1.290 −1.240 5.717 6.065 |
| VASP | supercell | r2scan+rvv10 | 420 eV | 125 | one point | +1 | −861.59250 | −1.247 −1.056 5.454 5.937 |
| VASP | supercell | r2scan+rvv10 | 420 eV | 125 | one point | -1 | −853.60992 | −0.651 2.709 5.639 5.983 |
| VASP | supercell | r2scan+rvv10 | 420 eV | 125 | one point |  | −857.52252 | −1.166 2.909 5.688 6.032; −1.298 −1.155 5.244 5.777 |
| VASP | supercell | pbesol | 420 eV | 126 | one point |  | −678.48109 | −0.797 −0.732 5.565 5.958 |
| VASP | supercell | r2scan+rvv10 | 420 eV | 125 | one point | +1 | −859.18727 | −1.097 −1.073 0.897 5.749 |
